# Thermal expansion and heat capacity: Sm4Au3Br11, polymorph S2

The nominal charges in Sm4Au3Br11 are Sm +2, Au +1 and Br -1.

Thermal expansion and heat capacity of polymorph S2, from harmonic phonons in the learned potential
| At 300 K | Value | Error bar | The bar covers |
| --- | --- | --- | --- |
| Volume expansion, first order (10⁻⁶/K) | 47.6 | ±5.1 | supercell, mesh and strain; the two theories |
| Volume expansion, quasi-harmonic over volume (10⁻⁶/K) | 43.2 | ±4.6 | the two theories; the fit's range |
| Grüneisen parameter, αBV/Cv | 0.78 | ±0.09 | supercell, mesh and strain; the two theories |
| Cp (J/(K mol of atoms)) | 24.85 | ±0.14 | supercell, mesh and strain; the expansion's bar |
| Vibrational entropy (J/(K mol of atoms)) | 45.39 | ±0.01 | supercell, mesh and strain |
| Static bulk modulus (GPa) | 22.7 | ±0.2 | supercell, mesh and strain |
| Bulk modulus, quasi-harmonic over volume (GPa) | 19.6 | ±1.0 | the fit's range |
| Cp (J/(g K)) | 0.216 | ±0.001 | supercell, mesh and strain; the expansion's bar |
| Debye temperature of the hot limit, from the mean square frequency (K) | 213 | not calculated | nothing |

Linear expansion of S2 at 300 K, to first order (10⁻⁶/K)
| Run | Along a | Along b | Along c | Least principal value | Middle | Greatest |
| --- | --- | --- | --- | --- | --- | --- |
| Main | 9.1 | 5.0 | 35.8 | −1.3 | 11.4 | 37.5 |
| Repeated with other settings | 11.9 | 3.8 | 32.9 | −0.7 | 12.0 | 33.6 |

Against temperature
| T (K) | Volume expansion, first order (10⁻⁶/K) | Volume expansion, quasi-harmonic over volume (10⁻⁶/K) | Cp, first order (J/(g K)) | Bulk modulus, quasi-harmonic over volume (GPa) |
| --- | --- | --- | --- | --- |
| 100 | 40.2 | 35.4 | 0.177 | 20.4 |
| 200 | 46.2 | 41.6 | 0.208 | 20.0 |
| 300 | 47.6 | 43.2 | 0.216 | 19.6 |
| 400 | 48.0 | 43.9 | 0.220 | 19.2 |
| 600 | 48.4 | 44.8 | 0.225 | 18.4 |

Sources of the error bar on the first-order volume expansion of S2, added in quadrature
| Source | Arithmetic | Change (10⁻⁶/K) |
| --- | --- | --- |
| supercell, mesh and strain | 44.97 − 47.56 | −2.59 |
| the two theories | 43.20 − 47.56 | −4.36 |

Limits and warnings
No bar covers anharmonicity beyond the quasi-harmonic level or the functional's error.
The potential has no spins, so magnetic order, its heat capacity and its coupling to the lattice are left out.
In S2 41% of the rms force at 600 K isn't harmonic, so its values at that temperature and above are rough.
No separate long-range electric term is added to the phonons, so the splitting of longitudinal from transverse optical modes is missing at Γ and rough near it.
Values above room temperature assume that the phase survives. The electrons' heat capacity is left out.

Wall time and hardware
The relaxation and the phonons at rest, under strain and at each volume, with their tests, in the learned potential, for S2 (36 atoms in the cell): 113 s on one H100 and 20 CPU cores, both shared with up to five other calculations.
